# A pull to the peak of the stress for F1-1: SrNb5Pt3

Its self-consistent runs, the preliminary ones and those for corrections included. Energies and band edges depend on the cutoff and k-points, and different programs and functionals share no zero
| Program | Functional | Cutoff (eV) | Cell | Å³/atom | k-points | Energy (eV) | Pressure (GPa) | Largest force (eV/Å) |
| --- | --- | --- | --- | --- | --- | --- | --- | --- |
| Our DFT code | r2scan+rvv10 | 500 | Sr4Nb20Pt12 | 18.615 | 31 | −255880.24262 | −0.001 | 0.0046 |
| Our DFT code | r2scan+rvv10 | 500 | Sr4Nb20Pt12 | 18.615 | 82 | −255880.25537 | −0.016 | 0.0452 |
| Our DFT code | r2scan+rvv10 | 500 | Sr4Nb20Pt12 | 18.696 | 62 | −255880.21827 | −0.708 | 0.0006 |
| Our DFT code | r2scan+rvv10 | 500 | Sr4Nb20Pt12 | 18.884 | 62 | −255880.16299 | −2.104 | 0.0016 |
| Our DFT code | r2scan+rvv10 | 500 | Sr4Nb20Pt12 | 18.884 | 62 | −255880.16192 | −2.141 | 0.0012 |
| Our DFT code | r2scan+rvv10 | 500 | Sr4Nb20Pt12 | 18.695 | 62 | −255880.19226 | −0.682 | 0.0010 |
| Our DFT code | r2scan+rvv10 | 500 | Sr4Nb20Pt12 | 18.695 | 62 | −255880.19630 | −0.694 | 0.0010 |
| Our DFT code | r2scan+rvv10 | 500 | Sr4Nb20Pt12 | 18.695 | 62 | −255880.19789 | −0.696 | 0.0011 |
| Our DFT code | r2scan+rvv10 | 500 | Sr4Nb20Pt12 | 18.670 | 62 | −255880.21910 | −0.504 | 0.0013 |
| Our DFT code | r2scan+rvv10 | 500 | Sr4Nb20Pt12 | 18.822 | 62 | −255879.76044 | −1.751 | 0.0011 |
| Our DFT code | r2scan+rvv10 | 500 | Sr4Nb20Pt12 | 18.846 | 62 | −255879.76118 | −1.926 | 0.0013 |
| Our DFT code | r2scan+rvv10 | 500 | Sr4Nb20Pt12 | 19.053 | 62 | −255878.48452 | −3.370 | 0.0035 |
| Our DFT code | r2scan+rvv10 | 500 | Sr4Nb20Pt12 | 19.032 | 62 | −255878.48551 | −3.236 | 0.0042 |
| Our DFT code | r2scan+rvv10 | 500 | Sr4Nb20Pt12 | 19.184 | 62 | −255876.92800 | −1.924 | 0.0042 |
| Our DFT code | r2scan+rvv10 | 500 | Sr4Nb20Pt12 | 19.377 | 62 | −255876.99839 | −1.685 | 0.0057 |
| Our DFT code | r2scan+rvv10 | 500 | Sr4Nb20Pt12 | 20.281 | 62 | −255877.14058 | −1.436 | 0.0070 |
| Our DFT code | r2scan+rvv10 | 500 | Sr4Nb20Pt12 | 20.094 | 62 | −255877.15640 | −1.178 | 0.0046 |
| Our DFT code | r2scan+rvv10 | 500 | Sr4Nb20Pt12 | 20.196 | 62 | −255877.16099 | −1.290 | 0.0032 |
| Our DFT code | r2scan+rvv10 | 500 | Sr4Nb20Pt12 | 18.943 | 62 | −255879.19835 | −2.661 | 0.0050 |
| Our DFT code | r2scan+rvv10 | 500 | Sr4Nb20Pt12 | 19.112 | 62 | −255877.70074 | −2.958 | 0.0100 |
| Our DFT code | r2scan+rvv10 | 500 | Sr4Nb20Pt12 | 19.168 | 62 | −255877.70676 | −3.056 | 0.0017 |
| Our DFT code | r2scan+rvv10 | 500 | Sr4Nb20Pt12 | 19.242 | 62 | −255877.70929 | −3.145 | 0.0058 |
| Our DFT code | r2scan+rvv10 | 500 | Sr4Nb20Pt12 | 18.988 | 62 | −255878.85700 | −2.991 | 0.0051 |
